# A search under pressure: Si3Ge3C10Se2S2N20F20

DFT here is VASP in r²SCAN+rVV10.

Se at 14 GPa, as DFT relaxed it:
P3221; a 3.662, b 3.662, c 5.120, α 90.0, β 90.0, γ 120.0
Se 3a 0.272 0.272 0.000
Se has 6 neighbours at 2.43–2.89 Å.

VASP's OSZICAR for Se at 14 GPa, and the stress from its OUTCAR, to which the script adds a correction for the finite basis (the Pulay stress):
       N       E                     dE             d eps       ncg     rms          rms(c)
DAV:   1    -0.418833297915E+02   -0.41883E+02   -0.25671E-01  4272   0.323E+00    0.228E-01
DAV:   2    -0.418854581426E+02   -0.21284E-02   -0.13989E-02  5032   0.605E-01    0.169E-01
DAV:   3    -0.418856626825E+02   -0.20454E-03   -0.94114E-04  4464   0.201E-01    0.217E-02
DAV:   4    -0.418856509685E+02    0.11714E-04   -0.11110E-04  4888   0.507E-02    0.150E-02
DAV:   5    -0.418856496721E+02    0.12964E-05   -0.11097E-05  4624   0.230E-02    0.496E-03
DAV:   6    -0.418856491200E+02    0.55204E-06   -0.19298E-06  4328   0.663E-03
   1 F= -.41885649E+02 E0= -.41885649E+02  d E =-.859062E-09
  in kB     139.04986   139.04986   139.68377     0.00000     0.00000    -0.00000
  external pressure =      139.26 kB  Pullay stress =        0.00 kB

GeF4 at 14 GPa, as DFT relaxed it:
Pbcm; a 4.301, b 8.343, c 5.229, α 90.0, β 90.0, γ 90.0
Ge 4d 0.181 0.623 0.250
F 4a 0.000 0.000 0.000
F 4c 0.638 0.250 0.500
F 4d 0.867 0.747 0.250
F 4d 0.496 0.998 0.750
Ge has 6 F at 1.69–1.85 Å.

VASP's OSZICAR for GeF4 at 14 GPa, and the stress from its OUTCAR, to which the script adds a correction for the finite basis (the Pulay stress):
       N       E                     dE             d eps       ncg     rms          rms(c)
DAV:   1    -0.148527320179E+03   -0.14853E+03   -0.35030E+00  7432   0.215E+01    0.221E+00
DAV:   2    -0.148525123920E+03    0.21963E-02   -0.71589E-01  8928   0.103E+01    0.321E+00
DAV:   3    -0.148529030816E+03   -0.39069E-02   -0.27078E-02  7832   0.149E+00    0.311E+00
DAV:   4    -0.148531059181E+03   -0.20284E-02   -0.13817E-02  7576   0.377E+00    0.241E+00
DAV:   5    -0.148527491670E+03    0.35675E-02   -0.21937E-02  7680   0.151E+00    0.140E+00
DAV:   6    -0.148524007257E+03    0.34844E-02   -0.59156E-03  7784   0.219E+00    0.911E-01
DAV:   7    -0.148524346741E+03   -0.33948E-03   -0.10218E-03  8736   0.499E-01    0.103E+00
DAV:   8    -0.148523243191E+03    0.11036E-02   -0.43661E-03  7832   0.207E+00    0.310E-01
DAV:   9    -0.148523451406E+03   -0.20822E-03   -0.21005E-03  8288   0.115E+00    0.268E-01
DAV:  10    -0.148523489793E+03   -0.38387E-04   -0.88468E-04  8128   0.291E-01    0.385E-01
DAV:  11    -0.148523511443E+03   -0.21650E-04   -0.42296E-05  7016   0.973E-02    0.422E-01
DAV:  12    -0.148523487873E+03    0.23570E-04   -0.79546E-06  3552   0.698E-02    0.363E-01
DAV:  13    -0.148523446673E+03    0.41200E-04   -0.21102E-04  7904   0.167E-01    0.642E-02
DAV:  14    -0.148523442339E+03    0.43345E-05   -0.15191E-05  3800   0.105E-01
   1 F= -.14852344E+03 E0= -.14852344E+03  d E =-.145286E-25
  in kB     135.37894   135.41657   135.85281     0.00000     0.00000     0.00000
  external pressure =      135.55 kB  Pullay stress =        0.00 kB

GeS2 at 14 GPa, as DFT relaxed it:
P-3m1; a 3.308, b 3.308, c 5.131, α 90.0, β 90.0, γ 120.0
Ge 1a 0.000 0.000 0.000
S 2d 0.333 0.667 0.266
Ge has 6 neighbours at 2.35 Å; S has 3 neighbours at 2.35 Å.

VASP's OSZICAR for GeS2 at 14 GPa, and the stress from its OUTCAR, to which the script adds a correction for the finite basis (the Pulay stress):
       N       E                     dE             d eps       ncg     rms          rms(c)
DAV:   1    -0.296073776066E+02   -0.29607E+02   -0.75279E-01  3408   0.646E+00    0.137E+00
DAV:   2    -0.296084094454E+02   -0.10318E-02   -0.46320E-02  4096   0.197E+00    0.107E+00
DAV:   3    -0.296095948899E+02   -0.11854E-02   -0.33322E-03  3872   0.761E-01    0.332E-01
DAV:   4    -0.296097029938E+02   -0.10810E-03   -0.47571E-04  3776   0.202E-01    0.546E-02
DAV:   5    -0.296096971244E+02    0.58694E-05   -0.61593E-05  4664   0.666E-02    0.201E-02
DAV:   6    -0.296096990874E+02   -0.19631E-05   -0.51454E-06  3832   0.197E-02    0.149E-02
DAV:   7    -0.296096980136E+02    0.10738E-05   -0.26300E-07  2016   0.474E-03    0.142E-03
DAV:   8    -0.296096980771E+02   -0.63530E-07   -0.77813E-08  1944   0.331E-03
   1 F= -.29609698E+02 E0= -.29609698E+02  d E =-.112648E-10
  in kB     135.01533   135.01533   138.83383    -0.00000     0.00000    -0.00000
  external pressure =      136.29 kB  Pullay stress =        0.00 kB

SiF4 at 14 GPa, as DFT relaxed it:
C2/c; a 7.983, b 3.715, c 7.249, α 90.0, β 116.9, γ 90.0
Si 4e 0.000 0.246 0.750
F 8f 0.875 0.490 0.811
F 8f 0.125 0.002 0.935
Si has 4 F at 1.55 Å.

VASP's OSZICAR for SiF4 at 14 GPa, and the stress from its OUTCAR, to which the script adds a correction for the finite basis (the Pulay stress):
       N       E                     dE             d eps       ncg     rms          rms(c)
DAV:   1    -0.727836746062E+02   -0.72784E+02   -0.10467E+00 12992   0.122E+01    0.237E+00
DAV:   2    -0.727485182782E+02    0.35156E-01   -0.11999E-01 12392   0.374E+00    0.219E+00
DAV:   3    -0.727461316103E+02    0.23867E-02   -0.15152E-02 12408   0.939E-01    0.117E+00
DAV:   4    -0.727458872974E+02    0.24431E-03   -0.21281E-03 12888   0.619E-01    0.214E-01
DAV:   5    -0.727458086261E+02    0.78671E-04   -0.41421E-04 13568   0.179E-01    0.601E-02
DAV:   6    -0.727458230003E+02   -0.14374E-04   -0.40157E-05 11528   0.560E-02    0.460E-02
DAV:   7    -0.727458246130E+02   -0.16127E-05   -0.32913E-06  6368   0.318E-02
   1 F= -.72745825E+02 E0= -.72745825E+02  d E =-.275174E-12
  in kB     134.57377   134.49288   134.48772     0.00000     0.00000     0.02491
  external pressure =      134.52 kB  Pullay stress =        0.00 kB

N at 14 GPa, as DFT relaxed it:
R-3c; a 7.608, b 7.608, c 10.653, α 90.0, β 90.0, γ 120.0
N 36f 0.127 0.729 0.950
N 12c 0.333 0.667 0.115
N–N contacts of 1.09 Å.

VASP's OSZICAR for N at 14 GPa, and the stress from its OUTCAR, to which the script adds a correction for the finite basis (the Pulay stress):
       N       E                     dE             d eps       ncg     rms          rms(c)
DAV:   1    -0.141231039553E+03   -0.14123E+03   -0.28283E+00  4872   0.216E+01    0.125E+00
DAV:   2    -0.141226862459E+03    0.41771E-02   -0.94943E-02  5136   0.195E+00    0.680E-01
DAV:   3    -0.141226052715E+03    0.80974E-03   -0.10907E-02  6144   0.806E-01    0.150E-01
DAV:   4    -0.141226157406E+03   -0.10469E-03   -0.19464E-04  5888   0.114E-01    0.454E-02
DAV:   5    -0.141226165958E+03   -0.85518E-05   -0.57053E-05  5528   0.441E-02    0.607E-03
DAV:   6    -0.141226165796E+03    0.16206E-06   -0.14586E-06  2560   0.127E-02
   1 F= -.14122617E+03 E0= -.14122617E+03  d E =-.275885E-11
  in kB     134.32970   134.32970   136.11843     0.00000     0.00000    -0.00000
  external pressure =      134.93 kB  Pullay stress =        0.00 kB

C at 14 GPa, as DFT relaxed it:
P63/mmc; a 2.431, b 2.431, c 5.780, α 90.0, β 90.0, γ 120.0
C 2b 0.000 0.000 0.250
C 2c 0.333 0.667 0.250
C has 3 neighbours at 1.40 Å.

VASP's OSZICAR for C at 14 GPa, and the stress from its OUTCAR, to which the script adds a correction for the finite basis (the Pulay stress):
       N       E                     dE             d eps       ncg     rms          rms(c)
DAV:   1    -0.393306074195E+02   -0.39331E+02   -0.58110E-01  7128   0.944E+00    0.540E-01
DAV:   2    -0.393286254648E+02    0.19820E-02   -0.73177E-03  7736   0.691E-01    0.317E-01
DAV:   3    -0.393282372666E+02    0.38820E-03   -0.11494E-03  8256   0.302E-01    0.409E-02
DAV:   4    -0.393282449223E+02   -0.76557E-05   -0.43118E-05  8136   0.472E-02    0.129E-02
DAV:   5    -0.393282443824E+02    0.53986E-06   -0.21630E-06  7656   0.132E-02
   1 F= -.39328244E+02 E0= -.39327938E+02  d E =-.612607E-03
  in kB     136.15558   136.15558   131.25800    -0.00000     0.00000    -0.00000
  external pressure =      134.52 kB  Pullay stress =        0.00 kB
